# A search for the first reaction for S2: HfMo3F22

Its self-consistent runs, the preliminary ones and those for corrections included. Energies and band edges depend on the cutoff and k-points, and different programs and functionals share no zero
| Program | Functional | Cutoff (eV) | Cell | Å³/atom | k-points | Energy (eV) | Pressure (GPa) | Largest force (eV/Å) |
| --- | --- | --- | --- | --- | --- | --- | --- | --- |
| VASP | r2scan+rvv10 (spin) | 500 | Hf4F16 | 11.810 | 11 | −317.80547 |  | 0.0531 |
| VASP | r2scan+rvv10 | 600 | Hf4F16 | 11.557 | 6 | −317.78259 | 0.008 | 0.0222 |
| VASP | r2scan+rvv10 | 600 | Hf4F16 | 11.557 | 32 | −317.78367 | 0.045 | 0.0213 |
| VASP | r2scan+rvv10 (spin) | 500 | Mo4F24 | 13.980 | 8 | −249.80265 |  | 0.0553 |
| VASP | r2scan+rvv10 | 600 | Mo4F24 | 13.336 | 6 | −249.78988 | −0.036 | 0.0077 |
| VASP | r2scan+rvv10 | 600 | Mo4F24 | 13.336 | 16 | −249.79214 | 0.004 | 0.0087 |
| VASP | r2scan+rvv10 (spin) | 500 | Hf6F24 | 12.062 | 8 | −476.41559 |  | 0.1046 |
| VASP | r2scan+rvv10 | 600 | Hf6F24 | 11.857 | 6 | −476.40001 | 0.163 | 0.0254 |
| VASP | r2scan+rvv10 | 600 | Hf6F24 | 11.857 | 21 | −476.40094 | 0.191 | 0.0243 |
| VASP | r2scan+rvv10 (spin) | 500 | Pt2F8 | 13.053 | 12 | −139.07208 |  | 0.0922 |
| VASP | r2scan+rvv10 | 600 | Pt2F8 | 12.282 | 8 | −139.10677 | −0.034 | 0.0089 |
| VASP | r2scan+rvv10 | 600 | Pt2F8 | 12.282 | 42 | −139.10974 | 0.135 | 0.0138 |
| VASP | r2scan+rvv10 (spin) | 500 | Mo1Pt15 | 15.326 | 8 | −794.40228 |  | 0.1048 |
| VASP | r2scan+rvv10 | 600 | Mo1Pt15 | 15.097 | 11 | −794.30005 | −0.013 | 0.0033 |
| VASP | r2scan+rvv10 (spin) | 500 | Mo1Pt15 | 15.097 | 18 | −794.41128 |  | 0.0710 |
| VASP | r2scan+rvv10 | 500 | Mo1Pt15 | 15.097 | 18 | −794.41128 |  | 0.0692 |
| VASP | r2scan+rvv10 | 600 | Mo1Pt15 | 15.097 | 30 | −794.50477 | 0.434 | 0.0746 |
| VASP | r2scan+rvv10 (spin) | 500 | Hf8F32 | 11.915 | 6 | −635.57654 |  | 0.0982 |
| VASP | r2scan+rvv10 | 600 | Hf8F32 | 11.664 | 4 | −635.54712 | 0.129 | 0.0127 |
| VASP | r2scan+rvv10 | 600 | Hf8F32 | 11.664 | 12 | −635.54594 | 0.142 | 0.0129 |
